# The removal of an element for S1: CsRbAgBrF2

Its self-consistent runs, the preliminary ones and those for corrections included. Energies and band edges depend on the cutoff and k-points, and different programs and functionals share no zero
| Program | Functional | Cutoff (eV) | Cell | Å³/atom | k-points | Energy (eV) | Pressure (GPa) | Largest force (eV/Å) |
| --- | --- | --- | --- | --- | --- | --- | --- | --- |
| VASP | r2scan+rvv10 (spin) | 500 | Cs2Rb2Br2F4 | 27.947 | 8 | −142.31699 |  | 0.0938 |
| VASP | r2scan+rvv10 (spin) | 600 | Cs2Rb2Br2F4 | 27.340 | 22 | −142.34835 | 0.031 | 0.0104 |
| VASP | r2scan+rvv10 (spin) | 600 | Cs2Rb2Br2F4 | 27.343 | 22 | −142.34840 | 0.036 | 0.0091 |
| VASP | r2scan+rvv10 (spin) | 500 | Cs2Rb2Br2F4 | 29.894 | 10 | −141.93028 |  | 0.3837 |
| VASP | r2scan+rvv10 (spin) | 600 | Cs2Rb2Br2F4 | 27.851 | 12 | −142.39026 | 0.016 | 0.0107 |
| VASP | r2scan+rvv10 (spin) | 600 | Cs2Rb2Br2F4 | 27.721 | 12 | −142.39650 | 0.029 | 0.0090 |
| VASP | r2scan+rvv10 (spin) | 600 | Cs2Rb2Br2F4 | 27.782 | 22 | −142.39022 | −0.000 | 0.0107 |
| VASP | r2scan+rvv10 | 500 | Cs2Rb2Br2F4 | 27.340 | 16 | −142.24737 |  | 0.1262 |
| VASP | r2scan+rvv10 (spin) | 500 | Cs2Rb2Br2F4 | 27.340 | 16 | −142.35493 |  | 0.0603 |
| VASP | r2scan+rvv10 (spin) | 500 | Cs2Rb2Br2F4 | 27.340 | 16 | −142.24776 |  | 0.1351 |
| VASP | r2scan+rvv10 (spin) | 500 | Cs2Rb2Br2F4 | 27.340 | 16 | −142.31599 |  | 0.0523 |
| VASP | r2scan+rvv10 (spin) | 500 | Cs2Rb2Br2F4 | 27.340 | 16 | −142.25193 |  | 0.1117 |
| VASP | r2scan+rvv10 (spin) | 500 | Cs4Rb4Br4F8 | 27.340 | 10 | −284.70493 |  | 0.0423 |
| VASP | r2scan+rvv10 (spin) | 500 | Cs4Rb4Br4F8 | 27.340 | 12 | −284.61292 |  | 0.0793 |
| VASP | r2scan+rvv10 (spin) | 500 | Cs4Rb4Br4F8 | 27.340 | 12 | −284.69566 |  | 0.0466 |
| VASP | r2scan+rvv10 (spin) | 500 | Cs2Rb2Br2F4 | 27.340 | 19 | −142.35292 |  | 0.0449 |
| VASP | r2scan+rvv10 (spin) | 500 | Cs4Rb4Br4F8 | 27.340 | 12 | −284.51348 |  | 0.1055 |
| VASP | r2scan+rvv10 (spin) | 600 | Cs2Rb2Br2F4 | 27.340 | 42 | −142.34798 | 0.038 | 0.0107 |
| VASP | r2scan+rvv10 (spin) | 600 | Cs4Rb4Br4F8 | 27.381 | 14 | −284.68855 | −0.008 | 0.0015 |
| VASP | r2scan+rvv10 (spin) | 600 | Cs2Rb2Br2F4 | 27.340 | 45 | −142.34495 | 0.078 | 0.0065 |
| VASP | r2scan+rvv10 (spin) | 600 | Cs4Rb4Br4F8 | 27.381 | 30 | −284.69713 | −0.009 | 0.0082 |
| VASP | r2scan+rvv10 | 500 | Cs2Rb2Br2F4 | 27.782 | 16 | −142.21215 |  | 0.0317 |
| VASP | r2scan+rvv10 (spin) | 500 | Cs2Rb2Br2F4 | 27.782 | 16 | −142.40231 |  | 0.0260 |
| VASP | r2scan+rvv10 (spin) | 500 | Cs2Rb2Br2F4 | 27.782 | 16 | −142.33188 |  | 0.0803 |
| VASP | r2scan+rvv10 (spin) | 500 | Cs4Rb4Br4F8 | 27.782 | 12 | −284.57129 |  | 0.0577 |
| VASP | r2scan+rvv10 (spin) | 500 | Cs2Rb2Br2F4 | 27.782 | 19 | −142.40420 |  | 0.0248 |
| VASP | r2scan+rvv10 (spin) | 500 | Cs4Rb4Br4F8 | 27.782 | 10 | −284.79358 |  | 0.0300 |
| VASP | r2scan+rvv10 (spin) | 500 | Cs4Rb4Br4F8 | 27.782 | 11 | −284.70769 |  | 0.0869 |
| VASP | r2scan+rvv10 (spin) | 500 | Cs4Rb4Br4F8 | 27.782 | 10 | −284.66880 |  | 0.0795 |
| VASP | r2scan+rvv10 (spin) | 500 | Cs4Rb4Br4F8 | 27.782 | 12 | −284.51196 |  | 0.0784 |
| VASP | r2scan+rvv10 (spin) | 600 | Cs2Rb2Br2F4 | 27.782 | 42 | −142.38909 | 0.068 | 0.0094 |
| VASP | r2scan+rvv10 (spin) | 600 | Cs2Rb2Br2F4 | 27.782 | 45 | −142.38993 | 0.075 | 0.0134 |
| VASP | r2scan+rvv10 (spin) | 600 | Cs4Rb4Br4F8 | 27.782 | 30 | −284.77085 | 0.075 | 0.0128 |
| VASP | r2scan+rvv10 (spin) | 500 | Cs2Rb2Br2F4 | 29.894 | 16 | −141.92894 |  | 0.3783 |
| VASP | r2scan+rvv10 (spin) | 500 | Cs2Rb2Br2F4 | 29.894 | 16 | −141.84315 |  | 0.3950 |
| VASP | r2scan+rvv10 (spin) | 500 | Cs4Rb4Br4F8 | 29.894 | 16 | −283.55924 |  | 0.3958 |
| VASP | r2scan+rvv10 (spin) | 500 | Cs2Rb2Br2F4 | 29.894 | 22 | −141.93174 |  | 0.3774 |
| VASP | r2scan+rvv10 (spin) | 500 | Rb1F1 | 22.331 | 10 | −24.49801 |  | 0.0000 |
| VASP | r2scan+rvv10 | 600 | Rb1F1 | 21.888 | 8 | −24.49713 | 0.018 | 0.0000 |
| VASP | r2scan+rvv10 | 600 | Rb1F1 | 21.888 | 22 | −24.49719 | 0.025 | 0.0000 |
| VASP | r2scan+rvv10 (spin) | 500 | Cs2Br2F2 | 31.099 | 6 | −96.23644 |  | 0.0542 |
| VASP | r2scan+rvv10 | 600 | Cs2Br2F2 | 29.757 | 6 | −96.24771 | 0.041 | 0.0063 |
| VASP | r2scan+rvv10 | 600 | Cs2Br2F2 | 29.757 | 18 | −96.24735 | 0.064 | 0.0065 |
| VASP | r2scan+rvv10 (spin) | 500 | Cs2Rb2Br2F4 | 30.186 | 10 | −144.47908 |  | 0.1726 |
| VASP | r2scan+rvv10 | 600 | Cs2Rb2Br2F4 | 27.172 | 7 | −144.62424 | −0.018 | 0.0122 |
| VASP | r2scan+rvv10 | 600 | Cs2Rb2Br2F4 | 27.131 | 10 | −144.62394 | 0.002 | 0.0035 |
| VASP | r2scan+rvv10 (spin) | 500 | Cs2Rb2Br2F4 | 27.782 | 10 | −142.40361 |  | 0.0229 |
| VASP | r2scan+rvv10 (spin) | 600 | Cs2Rb2Br2F4 | 27.761 | 12 | −142.39720 | −0.015 | 0.0106 |
| VASP | r2scan+rvv10 (spin) | 600 | Cs2Rb2Br2F4 | 27.782 | 45 | −142.38992 | 0.075 | 0.0135 |
